# A swap for F2-14: Mn5Co3F26

Its self-consistent runs, the preliminary ones and those for corrections included. Energies and band edges depend on the cutoff and k-points, and different programs and functionals share no zero
| Program | Functional | Cutoff (eV) | Cell | Å³/atom | k-points | Energy (eV) | Pressure (GPa) | Largest force (eV/Å) |
| --- | --- | --- | --- | --- | --- | --- | --- | --- |
| Our DFT code | r2scan+rvv10 (spin) | 500 | Co3Mn5F26 | 11.655 | 16 | −55962.90605 | −0.113 | 0.2678 |
| Our DFT code | r2scan+rvv10 (spin) | 500 | Co3Mn5F26 | 11.480 | 26 | −55962.94450 | −0.001 | 0.0005 |
| Our DFT code | r2scan+rvv10 (spin) | 500 | Co3Mn5F26 | 11.480 | 52 | −55962.94461 | −0.001 | 0.0011 |
| Our DFT code | r2scan+rvv10 (spin) | 500 | Co12Mn20F104 | 11.480 | 6 | −223851.41601 | 0.147 | 0.0046 |
| Our DFT code | r2scan+rvv10 (spin) | 500 | Co12Mn20F104 | 11.480 | 6 | −223850.92745 | 0.076 | 0.6045 |
| Our DFT code | r2scan+rvv10 (spin) | 500 | Co12Mn20F104 | 11.480 | 6 | −223851.39666 | 0.167 | 0.1862 |
| Our DFT code | r2scan+rvv10 (spin) | 500 | Co12Mn20F104 | 11.480 | 6 | −223851.76992 | 0.054 | 0.0118 |
| Our DFT code | r2scan+rvv10 (spin) | 500 | Co12Mn20F104 | 11.480 | 6 | −223851.68334 | 0.025 | 0.4492 |
| Our DFT code | r2scan+rvv10 (spin) | 500 | Co12Mn20F104 | 11.480 | 6 | −223851.75089 | 0.075 | 0.1839 |
| Our DFT code | r2scan+rvv10 (spin) | 500 | Mn20Co12F104 | 11.480 | 6 | −223851.47566 | 0.146 | 0.0080 |
| Our DFT code | r2scan+rvv10 (spin) | 500 | Mn20Co12F104 | 11.480 | 6 | −223850.92948 | 0.058 | 0.7797 |
| Our DFT code | r2scan+rvv10 (spin) | 500 | Mn20Co12F104 | 11.480 | 6 | −223851.36085 | 0.200 | 0.2999 |
| Our DFT code | r2scan+rvv10 (spin) | 500 | Co3Mn5F26 | 11.480 | 66 | −55962.94455 | −0.001 | 0.0011 |
| Our DFT code | r2scan+rvv10 (spin) | 500 | Co3Mn5F26 | 11.480 | 52 | −55962.94461 |  |  |
| Our DFT code | r2scan+rvv10 (spin) | 500 | Co3Mn5F26 | 11.480 | 18 | −55962.94450 | −0.001 | 0.0010 |
| Our DFT code | r2scan+rvv10 (spin) | 500 | Co12Mn20F104 | 11.480 | 18 | −223851.76990 | 0.055 | 0.0118 |
| Our DFT code | r2scan+rvv10 (spin) | 500 | Co12Mn20F104 | 11.480 | 6 | −223851.78767 | 0.030 | 0.0118 |
| Our DFT code | r2scan+rvv10 (spin) | 500 | Co12Mn20F104 | 11.480 | 18 | −223851.78805 | 0.030 | 0.0119 |
